# A search for the voltage window for S1: Mg3TeI10

Its self-consistent runs, the preliminary ones and those for corrections included. Energies and band edges depend on the cutoff and k-points, and different programs and functionals share no zero
| Program | Functional | Cutoff (eV) | Cell | Å³/atom | k-points | Energy (eV) | Pressure (GPa) | Largest force (eV/Å) |
| --- | --- | --- | --- | --- | --- | --- | --- | --- |
| VASP | r2scan+rvv10 (spin) | 500 | Mg1I2 | 36.276 | 12 | −56.35275 |  | 0.0445 |
| VASP | r2scan+rvv10 | 600 | Mg1I2 | 34.425 | 7 | −56.37013 | −0.008 | 0.0004 |
| VASP | r2scan+rvv10 | 600 | Mg1I2 | 34.425 | 31 | −56.37313 | −0.014 | 0.0041 |
| VASP | r2scan+rvv10 (spin) | 500 | Mg2Te2I12 | 41.966 | 4 | −359.17199 |  | 0.0380 |
| VASP | r2scan+rvv10 | 600 | Mg2Te2I12 | 39.559 | 4 | −359.27643 | −0.004 | 0.0014 |
| VASP | r2scan+rvv10 | 600 | Mg2Te2I12 | 39.559 | 13 | −359.29646 | −0.024 | 0.0198 |
| VASP | r2scan+rvv10 (spin) | 500 | Te4I4 | 41.315 | 10 | −198.98969 |  | 0.1679 |
| VASP | r2scan+rvv10 | 600 | Te4I4 | 39.146 | 8 | −199.06549 | −0.005 | 0.0024 |
| VASP | r2scan+rvv10 | 600 | Te4I4 | 39.146 | 41 | −199.08657 | −0.036 | 0.0315 |
| VASP | r2scan+rvv10 (spin) | 500 | Li4Te2I12 | 36.968 | 4 | −371.42673 |  | 0.0623 |
| VASP | r2scan+rvv10 | 600 | Li4Te2I12 | 34.986 | 4 | −371.55116 | 0.034 | 0.0064 |
| VASP | r2scan+rvv10 | 600 | Li4Te2I12 | 34.986 | 9 | −371.55797 | 0.018 | 0.0062 |
| VASP | r2scan+rvv10 (spin) | 500 | Li2Mg1I4 | 30.649 | 11 | −118.64732 |  | 0.0234 |
| VASP | r2scan+rvv10 | 600 | Li2Mg1I4 | 30.412 | 8 | −118.60836 | −0.001 | 0.0016 |
| VASP | r2scan+rvv10 | 600 | Li2Mg1I4 | 30.412 | 24 | −118.66591 | −0.160 | 0.0191 |
| VASP | r2scan+rvv10 (spin) | 500 | Te2I8 | 44.418 | 8 | −246.48258 |  | 0.0320 |
| VASP | r2scan+rvv10 | 600 | Te2I8 | 41.603 | 4 | −246.54719 | −0.004 | 0.0056 |
| VASP | r2scan+rvv10 | 600 | Te2I8 | 41.603 | 18 | −246.54152 | −0.005 | 0.0136 |
| VASP | r2scan+rvv10 (spin) | 500 | Li2Te2I8 | 38.180 | 7 | −260.09738 |  | 0.0866 |
| VASP | r2scan+rvv10 | 600 | Li2Te2I8 | 36.455 | 7 | −260.18303 | −0.009 | 0.0020 |
| VASP | r2scan+rvv10 | 600 | Li2Te2I8 | 36.455 | 32 | −259.64308 | 0.198 | 0.0377 |
| VASP | r2scan+rvv10 | 600 | Li2Te2I8 | 36.577 | 32 | −259.65614 | −0.002 | 0.0097 |
